# The sliding calculation for S1: Dy3V3Pb2F32

Its self-consistent runs
| Program | Functional | Cutoff (eV) | Cell | Å³/atom | k-points | Energy (eV) | Pressure (GPa) | Largest force (eV/Å) |
| --- | --- | --- | --- | --- | --- | --- | --- | --- |
| VASP | r2scan+rvv10 (4f in the core) | 600 | Pb2Dy3V3F32 | 13.131 | 16 | −471.42366 | 0.006 | 0.0361 |
| VASP | r2scan+rvv10 (4f in the core) | 600 | Pb2Dy3V3F32 | 14.618 | 16 | −470.76127 | 0.383 | 1.5846 |
| VASP | r2scan+rvv10 (4f in the core) | 600 | Pb2Dy3V3F32 | 13.270 | 16 | −471.41145 | −0.055 | 0.1142 |
| VASP | r2scan+rvv10 (4f in the core) | 600 | Pb2Dy3V3F32 | 15.087 | 16 | −471.07321 | 0.015 | 0.2954 |
| VASP | r2scan+rvv10 (4f in the core) | 600 | Pb2Dy3V3F32 | 13.995 | 16 | −470.35563 | 0.793 | 3.5181 |
| VASP | r2scan+rvv10 (4f in the core) | 600 | Pb2Dy3V3F32 | 14.501 | 16 | −470.96292 | 0.162 | 0.9684 |
| VASP | r2scan+rvv10 (4f in the core) | 600 | Pb2Dy3V3F32 | 14.715 | 16 | −471.03215 | 0.054 | 0.5095 |
| VASP | r2scan+rvv10 (4f in the core) | 600 | Pb2Dy3V3F32 | 14.965 | 16 | −471.05324 | 0.002 | 0.2765 |
| VASP | r2scan+rvv10 (4f in the core) | 600 | Pb2Dy3V3F32 | 14.404 | 16 | −469.96458 | 0.959 | 4.7842 |
| VASP | r2scan+rvv10 (4f in the core) | 600 | Pb2Dy3V3F32 | 14.961 | 16 | −470.98325 | 0.096 | 0.5926 |
| VASP | r2scan+rvv10 (4f in the core) | 600 | Pb2Dy3V3F32 | 15.199 | 16 | −471.03514 | 0.021 | 0.2256 |
| VASP | r2scan+rvv10 (4f in the core) | 600 | Pb2Dy3V3F32 | 15.280 | 16 | −471.03755 | 0.006 | 0.2194 |
| VASP | r2scan+rvv10 (4f in the core) | 600 | Pb2Dy3V3F32 | 14.069 | 16 | −470.52708 | 0.581 | 2.7821 |
| VASP | r2scan+rvv10 (4f in the core) | 600 | Pb2Dy3V3F32 | 14.564 | 16 | −471.01151 | 0.087 | 0.6072 |
| VASP | r2scan+rvv10 (4f in the core) | 600 | Pb2Dy3V3F32 | 14.903 | 16 | −471.05446 | −0.002 | 0.2248 |
| VASP | r2scan+rvv10 (4f in the core) | 600 | Pb2Dy3V3F32 | 14.367 | 16 | −470.01443 | 0.889 | 4.6065 |
| VASP | r2scan+rvv10 (4f in the core) | 600 | Pb2Dy3V3F32 | 14.924 | 16 | −470.96894 | 0.100 | 0.6679 |
| VASP | r2scan+rvv10 (4f in the core) | 600 | Pb2Dy3V3F32 | 15.231 | 16 | −471.03110 | 0.011 | 0.2363 |
| VASP | r2scan+rvv10 (4f in the core) | 600 | Pb2Dy3V3F32 | 14.432 | 16 | −470.12032 | 0.870 | 4.2367 |
| VASP | r2scan+rvv10 (4f in the core) | 600 | Pb2Dy3V3F32 | 14.989 | 16 | −470.99663 | 0.081 | 0.5130 |
| VASP | r2scan+rvv10 (4f in the core) | 600 | Pb2Dy3V3F32 | 15.219 | 16 | −471.03753 | 0.007 | 0.2784 |
| VASP | r2scan+rvv10 (4f in the core) | 600 | Pb2Dy3V3F32 | 13.503 | 16 | −470.93921 | 0.402 | 1.0297 |
| VASP | r2scan+rvv10 (4f in the core) | 600 | Pb2Dy3V3F32 | 13.888 | 16 | −471.16811 | 0.035 | 0.2778 |
| VASP | r2scan+rvv10 (4f in the core) | 600 | Pb2Dy3V3F32 | 14.014 | 16 | −471.17829 | −0.017 | 0.1989 |
| VASP | r2scan+rvv10 (4f in the core) | 600 | Pb2Dy3V3F32 | 14.190 | 16 | −470.92355 | 0.274 | 1.1272 |
| VASP | r2scan+rvv10 (4f in the core) | 600 | Pb2Dy3V3F32 | 14.581 | 16 | −471.12406 | −0.003 | 0.2169 |
| VASP | r2scan+rvv10 (4f in the core) | 600 | Pb2Dy3V3F32 | 13.447 | 16 | −470.68395 | 0.572 | 2.7860 |
| VASP | r2scan+rvv10 (4f in the core) | 600 | Pb2Dy3V3F32 | 13.990 | 16 | −471.16719 | −0.018 | 0.3124 |
| VASP | r2scan+rvv10 (4f in the core) | 600 | Pb2Dy3V3F32 | 14.200 | 16 | −468.58994 | 1.853 | 9.9508 |
| VASP | r2scan+rvv10 (4f in the core) | 600 | Pb2Dy3V3F32 | 14.757 | 16 | −470.77325 | 0.279 | 1.4392 |
| VASP | r2scan+rvv10 (4f in the core) | 600 | Pb2Dy3V3F32 | 15.232 | 16 | −471.00627 | 0.024 | 0.2216 |
| VASP | r2scan+rvv10 (4f in the core) | 600 | Pb2Dy3V3F32 | 15.352 | 16 | −471.01347 | 0.010 | 0.1876 |
| VASP | r2scan+rvv10 (4f in the core) | 600 | Pb2Dy3V3F32 | 14.701 | 16 | −469.97300 | 0.903 | 4.6968 |
| VASP | r2scan+rvv10 (4f in the core) | 600 | Pb2Dy3V3F32 | 15.259 | 16 | −470.99273 | 0.069 | 0.3987 |
| VASP | r2scan+rvv10 (4f in the core) | 600 | Pb2Dy3V3F32 | 15.404 | 16 | −471.02342 | 0.026 | 0.2561 |
| VASP | r2scan+rvv10 (4f in the core) | 600 | Pb2Dy3V3F32 | 14.320 | 16 | −470.38096 | 0.698 | 2.5295 |
| VASP | r2scan+rvv10 (4f in the core) | 600 | Pb2Dy3V3F32 | 14.878 | 16 | −471.05423 | 0.024 | 0.2767 |
| VASP | r2scan+rvv10 (4f in the core) | 600 | Pb2Dy3V3F32 | 14.963 | 16 | −471.06423 | 0.005 | 0.2676 |
| VASP | r2scan+rvv10 (4f in the core) | 600 | Pb2Dy3V3F32 | 14.599 | 16 | −469.49155 | 1.200 | 6.4800 |
| VASP | r2scan+rvv10 (4f in the core) | 600 | Pb2Dy3V3F32 | 15.157 | 16 | −470.94803 | 0.105 | 0.6165 |
| VASP | r2scan+rvv10 (4f in the core) | 600 | Pb2Dy3V3F32 | 15.321 | 16 | −470.99982 | 0.033 | 0.2968 |
| VASP | r2scan+rvv10 (4f in the core) | 600 | Pb2Dy3V3F32 | 15.459 | 16 | −471.01765 | 0.014 | 0.1954 |
| VASP | r2scan+rvv10 (4f in the core) | 600 | Pb2Dy3V3F32 | 13.679 | 16 | −471.00235 | 0.282 | 0.9712 |
| VASP | r2scan+rvv10 (4f in the core) | 600 | Pb2Dy3V3F32 | 14.004 | 16 | −471.15581 | 0.026 | 0.2896 |
| VASP | r2scan+rvv10 (4f in the core) | 600 | Pb2Dy3V3F32 | 14.130 | 16 | −471.16500 | −0.017 | 0.2030 |
| VASP | r2scan+rvv10 (4f in the core) | 600 | Pb2Dy3V3F32 | 14.478 | 16 | −468.19333 | 2.046 | 11.0819 |
| VASP | r2scan+rvv10 (4f in the core) | 600 | Pb2Dy3V3F32 | 15.036 | 16 | −470.81295 | 0.232 | 1.2398 |
| VASP | r2scan+rvv10 (4f in the core) | 600 | Pb2Dy3V3F32 | 15.276 | 16 | −470.97208 | 0.072 | 0.4511 |
| VASP | r2scan+rvv10 (4f in the core) | 600 | Pb2Dy3V3F32 | 15.466 | 16 | −471.00413 | 0.014 | 0.2418 |
| VASP | r2scan+rvv10 (4f in the core) | 600 | Pb2Dy3V3F32 | 15.543 | 16 | −471.00758 | 0.003 | 0.2377 |
| VASP | r2scan+rvv10 (4f in the core) | 600 | Pb2Dy3V3F32 | 14.450 | 16 | −470.35070 | 0.691 | 3.2322 |
| VASP | r2scan+rvv10 (4f in the core) | 600 | Pb2Dy3V3F32 | 15.008 | 16 | −471.04902 | 0.023 | 0.3036 |
| VASP | r2scan+rvv10 (4f in the core) | 600 | Pb2Dy3V3F32 | 13.884 | 16 | −469.80739 | 1.092 | 5.8143 |
| VASP | r2scan+rvv10 (4f in the core) | 600 | Pb2Dy3V3F32 | 14.441 | 16 | −470.82930 | 0.253 | 1.5249 |
| VASP | r2scan+rvv10 (4f in the core) | 600 | Pb2Dy3V3F32 | 14.751 | 16 | −470.99434 | 0.075 | 0.6004 |
| VASP | r2scan+rvv10 (4f in the core) | 600 | Pb2Dy3V3F32 | 15.143 | 16 | −471.03400 | 0.003 | 0.2192 |
| VASP | r2scan+rvv10 (4f in the core) | 600 | Pb2Dy3V3F32 | 13.568 | 16 | −470.63375 | 0.635 | 2.5992 |
| VASP | r2scan+rvv10 (4f in the core) | 600 | Pb2Dy3V3F32 | 14.125 | 16 | −471.15539 | −0.011 | 0.2884 |
| VASP | r2scan+rvv10 (4f in the core) | 600 | Pb2Dy3V3F32 | 13.689 | 16 | −471.00951 | 0.265 | 0.9591 |
| VASP | r2scan+rvv10 (4f in the core) | 600 | Pb2Dy3V3F32 | 13.952 | 16 | −471.11977 | 0.074 | 0.3692 |
| VASP | r2scan+rvv10 (4f in the core) | 600 | Pb2Dy3V3F32 | 14.250 | 16 | −471.14344 | −0.016 | 0.2165 |
| VASP | r2scan+rvv10 (4f in the core) | 600 | Pb2Dy3V3F32 | 14.274 | 16 | −470.90830 | 0.301 | 0.6830 |
| VASP | r2scan+rvv10 (4f in the core) | 600 | Pb2Dy3V3F32 | 14.653 | 16 | −471.11005 | 0.019 | 0.2849 |
| VASP | r2scan+rvv10 (4f in the core) | 600 | Pb2Dy3V3F32 | 14.692 | 16 | −470.22622 | 0.751 | 3.7307 |
| VASP | r2scan+rvv10 (4f in the core) | 600 | Pb2Dy3V3F32 | 15.250 | 16 | −471.01868 | 0.054 | 0.3307 |
| VASP | r2scan+rvv10 (4f in the core) | 600 | Pb2Dy3V3F32 | 15.366 | 16 | −471.03227 | 0.014 | 0.2487 |
| VASP | r2scan+rvv10 (4f in the core) | 600 | Pb2Dy3V3F32 | 13.809 | 16 | −470.20556 | 0.858 | 4.1352 |
| VASP | r2scan+rvv10 (4f in the core) | 600 | Pb2Dy3V3F32 | 14.333 | 16 | −470.90959 | 0.191 | 1.1209 |
| VASP | r2scan+rvv10 (4f in the core) | 600 | Pb2Dy3V3F32 | 14.581 | 16 | −471.01198 | 0.084 | 0.5355 |
| VASP | r2scan+rvv10 (4f in the core) | 600 | Pb2Dy3V3F32 | 15.005 | 16 | −471.04229 | −0.006 | 0.1809 |
| VASP | r2scan+rvv10 (4f in the core) | 600 | Pb2Dy3V3F32 | 14.888 | 16 | −471.04352 | 0.006 | 0.2144 |
| VASP | r2scan+rvv10 (4f in the core) | 600 | Pb2Dy3V3F32 | 14.627 | 16 | −470.61425 | 0.489 | 2.1325 |
| VASP | r2scan+rvv10 (4f in the core) | 600 | Pb2Dy3V3F32 | 15.143 | 16 | −471.05070 | 0.037 | 0.2848 |
| VASP | r2scan+rvv10 (4f in the core) | 600 | Pb2Dy3V3F32 | 15.220 | 16 | −471.05618 | 0.019 | 0.2738 |
| VASP | r2scan+rvv10 (4f in the core) | 600 | Pb2Dy3V3F32 | 15.347 | 16 | −471.05276 | −0.010 | 0.2593 |
| VASP | r2scan+rvv10 (4f in the core) | 600 | Pb2Dy3V3F32 | 14.450 | 16 | −470.71304 | 0.409 | 1.7764 |
| VASP | r2scan+rvv10 (4f in the core) | 600 | Pb2Dy3V3F32 | 14.903 | 16 | −471.05022 | 0.042 | 0.3486 |
| VASP | r2scan+rvv10 (4f in the core) | 600 | Pb2Dy3V3F32 | 15.059 | 16 | −471.06258 | 0.001 | 0.2148 |
| VASP | r2scan+rvv10 (4f in the core) | 600 | Pb2Dy3V3F32 | 13.763 | 16 | −470.91510 | 0.321 | 1.5673 |
| VASP | r2scan+rvv10 (4f in the core) | 600 | Pb2Dy3V3F32 | 14.177 | 16 | −471.15049 | −0.011 | 0.2688 |
| VASP | r2scan+rvv10 (4f in the core) | 600 | Pb2Dy3V3F32 | 13.930 | 16 | −470.53634 | 0.624 | 1.7598 |
| VASP | r2scan+rvv10 (4f in the core) | 600 | Pb2Dy3V3F32 | 14.480 | 16 | −471.07972 | 0.029 | 0.2782 |
| VASP | r2scan+rvv10 (4f in the core) | 600 | Pb2Dy3V3F32 | 14.608 | 16 | −471.09058 | −0.003 | 0.2662 |
| VASP | r2scan+rvv10 (4f in the core) | 600 | Pb2Dy3V3F32 | 13.800 | 16 | −470.09718 | 0.929 | 4.7347 |
| VASP | r2scan+rvv10 (4f in the core) | 600 | Pb2Dy3V3F32 | 14.313 | 16 | −470.85195 | 0.239 | 1.4010 |
| VASP | r2scan+rvv10 (4f in the core) | 600 | Pb2Dy3V3F32 | 14.605 | 16 | −471.00247 | 0.082 | 0.5512 |
| VASP | r2scan+rvv10 (4f in the core) | 600 | Pb2Dy3V3F32 | 14.746 | 16 | −471.02983 | 0.035 | 0.3292 |
| VASP | r2scan+rvv10 (4f in the core) | 600 | Pb2Dy3V3F32 | 14.890 | 16 | −471.04276 | 0.015 | 0.1961 |
| VASP | r2scan+rvv10 (4f in the core) | 600 | Pb2Dy3V3F32 | 15.004 | 16 | −471.04399 | 0.004 | 0.1800 |
| VASP | r2scan+rvv10 (4f in the core) | 600 | Pb2Dy3V3F32 | 14.283 | 16 | −470.19689 | 0.892 | 3.6136 |
| VASP | r2scan+rvv10 (4f in the core) | 600 | Pb2Dy3V3F32 | 14.841 | 16 | −470.99625 | 0.097 | 0.5948 |
| VASP | r2scan+rvv10 (4f in the core) | 600 | Pb2Dy3V3F32 | 15.128 | 16 | −471.04415 | 0.005 | 0.2871 |
| VASP | r2scan+rvv10 (4f in the core) | 600 | Pb2Dy3V3F32 | 13.857 | 16 | −471.03307 | 0.158 | 1.0349 |
| VASP | r2scan+rvv10 (4f in the core) | 600 | Pb2Dy3V3F32 | 14.166 | 16 | −471.14897 | −0.020 | 0.2861 |
| VASP | r2scan+rvv10 (4f in the core) | 600 | Pb2Dy3V3F32 | 15.585 | 16 | −471.03880 | −0.032 | 0.2468 |
| VASP | r2scan+rvv10 (4f in the core) | 600 | Pb2Dy3V3F32 | 15.486 | 16 | −471.05159 | −0.022 | 0.2552 |
| VASP | r2scan+rvv10 (4f in the core) | 600 | Pb2Dy3V3F32 | 15.239 | 16 | −471.07047 | −0.007 | 0.2778 |
| VASP | r2scan+rvv10 (4f in the core) | 600 | Pb2Dy3V3F32 | 15.158 | 16 | −471.07394 | 0.005 | 0.2870 |
| VASP | r2scan+rvv10 (4f in the core) | 600 | Pb2Dy3V3F32 | 15.415 | 16 | −471.00239 | 0.034 | 0.2218 |
| VASP | r2scan+rvv10 (4f in the core) | 600 | Pb2Dy3V3F32 | 15.474 | 16 | −471.00750 | 0.023 | 0.1873 |
| VASP | r2scan+rvv10 (4f in the core) | 600 | Pb2Dy3V3F32 | 15.582 | 16 | −471.00689 | −0.003 | 0.1817 |
| VASP | r2scan+rvv10 (4f in the core) | 600 | Pb2Dy3V3F32 | 13.825 | 16 | −471.09804 | 0.126 | 0.6148 |
| VASP | r2scan+rvv10 (4f in the core) | 600 | Pb2Dy3V3F32 | 14.047 | 16 | −471.15935 | 0.002 | 0.2779 |
| VASP | r2scan+rvv10 (4f in the core) | 600 | Pb2Dy3V3F32 | 15.168 | 16 | −471.05957 | −0.018 | 0.2656 |
| VASP | r2scan+rvv10 (4f in the core) | 600 | Pb2Dy3V3F32 | 15.126 | 16 | −471.06395 | −0.005 | 0.2673 |
| VASP | r2scan+rvv10 (4f in the core) | 600 | Pb2Dy3V3F32 | 15.015 | 16 | −471.05944 | 0.004 | 0.2757 |
| VASP | r2scan+rvv10 (4f in the core) | 600 | Pb2Dy3V3F32 | 15.662 | 16 | −471.00877 | −0.006 | 0.2328 |
